# Excerpts of the magnetic runs: Ra2HoIn2I13 (part 2 of 2)

These runs are our DFT code's, and start from VASP's structure. Unless another functional is named they are based on r²SCAN, with a Hubbard U where the polymorph has one.

The nominal charges in Ra2HoIn2I13 are Ra +2, Ho +3, In +3 and I -1.

The lowest order's own cell after that relaxation, and its moments over 0.3 μB, polymorph S15
a =  11.3803   0.1126  -0.0102  (Å; length 11.381)
b =   3.3150  13.8850   0.0756  (Å; length 14.275)
c =   0.0483   2.1517  16.6155  (Å; length 16.754)
element  fractional position   moment (μB)
Ho       0.9727 0.5231 0.9592  +4.02
Ho       0.2852 0.1840 0.6596  -4.02
Ho       0.6221 0.8042 0.3257  -4.02

Starting structure, polymorph S18, from a relaxation in r²SCAN+rVV10 that didn't meet its tolerances
atoms  volume (Å³ an atom)
36     47.113

Our DFT code, linear response in r²SCAN+U, polymorph S18, in a first state, with U in = Ho 4.0 eV, cell repeated 1×1×1
Crystal: 36 atoms, lattice volume = 1696.085 Å³
Ho (atom 30 and its equivalents): n₀ = 10.0068, χ₀ = -0.0286 eV⁻¹, χ = -0.0279 eV⁻¹, U = 0.833 eV
Ho (atom 31 and its equivalents): n₀ = 10.0081, χ₀ = -0.0293 eV⁻¹, χ = -0.0286 eV⁻¹, U = 0.875 eV

Mean energy of the shell's filled levels (eV), polymorph S18, and the U at which r²SCAN+U meets HSE06: U in + (HSE06 − at U in) / (at U in + 1 − at U in)
element  measured from                      HSE06   at U in  at U in + 1  U (eV)
Ho       the mean of the filled I p levels  -4.872  -4.811   -5.407       4.1

Our DFT code, linear response in r²SCAN+U, polymorph S18, in the lowest state of the search below, with U in = Ho 4.1 eV, cell repeated 1×1×1
Crystal: 36 atoms, lattice volume = 1696.085 Å³
Ho (atom 30 and its equivalents): n₀ = 10.0056, χ₀ = -0.0275 eV⁻¹, χ = -0.0269 eV⁻¹, U = 0.760 eV
Ho (atom 31 and its equivalents): n₀ = 10.0069, χ₀ = -0.0282 eV⁻¹, χ = -0.0276 eV⁻¹, U = 0.802 eV

Mean energy of the shell's filled levels (eV), polymorph S18, and the U at which r²SCAN+U meets HSE06: U in + (HSE06 − at U in) / (at U in + 1 − at U in)
element  measured from                      HSE06   at U in  at U in + 1  U (eV)
Ho       the mean of the filled I p levels  -4.872  -4.872   -5.465       4.1

U by element, polymorph S18. The U used comes from the state before the last search, as the mean over that element's sites, and the last column is how far it moves when recalculated in that search's lowest state
element  U used (eV)  from              change (eV)
Ho       4.1          matched to HSE06  0.0

Occupation-matrix control in r²SCAN+U, polymorph S18, Ho with 10 electrons: 63 of 63 starts converged (its two orbital bases give 63 distinct high-spin fillings), and the lowest 10 are listed.
  
start                                                                     above lowest (eV an ion)  gap (eV)  moments (μB)
↑ z3 xz2 yz2 z(x2-y2) xyz x(x2-3y2) y(3x2-y2), ↓ yz2 z(x2-y2) xyz         0.0000                    2.55      Ho +4.02,+4.01
↑ z3 xz2 yz2 z(x2-y2) xyz x(x2-3y2) y(3x2-y2), ↓ z3 xz2 yz2               0.0000                    2.55      Ho +4.02,+4.01
↑ z3 xz2 yz2 z(x2-y2) xyz x(x2-3y2) y(3x2-y2), ↓ xz2 z(x2-y2) xyz         0.0008                    2.55      Ho +4.02,+4.01
↑ z3 xz2 yz2 z(x2-y2) xyz x(x2-3y2) y(3x2-y2), ↓ xz2 x(x2-3y2) y(3x2-y2)  0.0009                    2.53      Ho +4.02,+4.01
↑ z3 xz2 yz2 z(x2-y2) xyz x(x2-3y2) y(3x2-y2), ↓ xz2 z(x2-y2) y(3x2-y2)   0.0012                    2.54      Ho +4.02,+4.01
↑ z3 xz2 yz2 z(x2-y2) xyz x(x2-3y2) y(3x2-y2), ↓ z3 yz2 x(x2-3y2)         0.0012                    2.53      Ho +4.02,+4.01
↑ z3 xz2 yz2 z(x2-y2) xyz x(x2-3y2) y(3x2-y2), ↓ z3 xz2 y(3x2-y2)         0.0012                    2.54      Ho +4.02,+4.01
↑ z3 xz2 yz2 z(x2-y2) xyz x(x2-3y2) y(3x2-y2), ↓ yz2 z(x2-y2) x(x2-3y2)   0.0013                    2.53      Ho +4.02,+4.01
↑ z3 xz2 yz2 z(x2-y2) xyz x(x2-3y2) y(3x2-y2), ↓ xyz x(x2-3y2) y(3x2-y2)  0.0017                    2.54      Ho +4.02,+4.01
↑ z3 xz2 yz2 z(x2-y2) xyz x(x2-3y2) y(3x2-y2), ↓ yz2 x(x2-3y2) y(3x2-y2)  0.0017                    2.54      Ho +4.02,+4.01

The routes to the ground state at that U, polymorph S18. Each is named for its start, which the run is free to leave. The fillings tried have the nominal charge's count of electrons, or one within an electron of it. Where none of them beat the state that the search began with, an element's lowest filling is that state's
route                          E (eV)         gap (eV)  moments (μB)
lowest of all                  -302356.18999  2.553     Ho +4.02,+4.01
each element's lowest filling  -302356.18999  2.553     Ho +4.02,+4.01
Our code's search              -302356.18847  2.55      Ho +4.02,+4.01
U-ramping                      not converged            none

Unlike fillings after relaxation of the cell and atoms in r²SCAN+U+D4, polymorph S18. The spin orders are calculated on filling 1
state      atoms  volume (Å³ an atom)  space group  E (eV)         gap (eV)  moments (μB)
filling 1  36     48.347               P1           -302359.84749  2.542     Ho +4.02,+4.01
filling 2  36     48.306               P1           -302359.7995   2.42      Ho +4.01,+4.01

The same in HSE06+D4, polymorph S18
state      E (eV)         gap (eV)  moments (μB)
filling 1  -301999.38045  3.144     Ho +4.00,+4.00
filling 2  -301999.38027  3.142     Ho +4.00,+4.00

The primitive cell to which the supercells and wavevectors below refer, and its spins, polymorph S18
a =  11.4801   0.2945  -0.0003  (Å; length 11.484)
b =  -2.7570  11.1438  -0.2780  (Å; length 11.483)
c =  -3.5885  -3.6729  13.6080  (Å; length 14.545)
element  fractional position   moment (μB)
Ho       0.0069 0.9987 0.4675  +4.02
Ho       0.4525 0.4955 0.9883  +4.01

Collinear spin orders in r²SCAN+U, polymorph S18, with the occupation matrices held (which in tests changed such energies by up to about a third): the lowest 14 of 18, each against parallel spins in its own supercell (rows of the matrix on the primitive cell)
supercell    spins  above parallel (meV a primitive cell)  gap (eV)
101/010/002  uddu   -0.042                                 2.55
100/010/001  ud     -0.041                                 2.54
110/020/001  uudd   -0.041                                 2.55
100/011/002  uudd   -0.040                                 2.55
100/020/001  uudd   -0.025                                 2.55
101/011/002  uudd   -0.024                                 2.55
200/010/001  uddu   -0.022                                 2.54
100/010/002  uddu   -0.022                                 2.54
101/011/002  uuud   -0.021                                 2.54
100/011/002  uuud   -0.021                                 2.54
100/010/002  uuud   -0.021                                 2.54
200/010/001  uudd   -0.020                                 2.55
100/020/001  uddu   -0.020                                 2.55
100/010/002  uudd   -0.019                                 2.55

The order that is called the lowest from here on, polymorph S18
ud in 100/010/001
It lies 0.001 meV a primitive cell above uddu in 101/010/002, and is taken because a near-tie goes to the earlier supercell in a fixed list, and to parallel spins.

Heisenberg fit, E = −Σ J s·s′ over pairs of unit spins within 12.99 Å, polymorph S18: 18 orders, rms energy 0.026 meV, rms miss of an order that is left out 0.001 meV
pair   distance (Å)  pairs a cell  J (meV)  error (meV)
Ho–Ho  8.12–8.12     1             -0.011   0.000
Ho–Ho  8.21–8.21     1             -0.009   0.000
Ho–Ho  11.05–11.05   1             0.000    0.000
Ho–Ho  11.33–11.33   1             0.000    0.000
Ho–Ho  11.37–11.37   1             0.000    0.000
Ho–Ho  11.46–11.46   1             -0.001   0.000
Ho–Ho  11.48–11.48   4             -0.000   0.000
Ho–Ho  12.35–12.35   1             0.000    0.000
Ho–Ho  12.58–12.58   1             0.000    0.000

Our DFT code, HSE06, polymorph S18, the lowest order, run in supercell 100/011/002
Crystal: 72 atoms, lattice volume = 3481.018 Å³
Magnetization: 0.0000 μB (616.0000 up, 616.0000 down)
Absolute magnetization: 16.3334 μB (∫|ρ↑−ρ↓|, with the PAW one-centre terms)
E sigma→0 (E₀):  -603979.908014 eV

Our DFT code, HSE06, polymorph S18, a rival (uudd in 100/011/002), run in supercell 100/011/002
Crystal: 72 atoms, lattice volume = 3481.018 Å³
Magnetization: 0.0000 μB (616.0000 up, 616.0000 down)
Absolute magnetization: 16.3337 μB (∫|ρ↑−ρ↓|, with the PAW one-centre terms)
E sigma→0 (E₀):  -603979.908020 eV

That rival above the lowest order, polymorph S18. It is the closest among the orders that fit one supercell with the lowest, kept their moments before the hybrid and differ from it in the fitted pairs' alignments. The hybrid's difference is rounded to a hundredth of a meV
functional  meV a primitive cell
r²SCAN+U    0.001
HSE06       -0.000
other orders that lie below that rival in r²SCAN+U and weren't run in HSE06: 2, the nearest within 0.001 meV of the lowest

No Monte Carlo for polymorph S18, as the fit doesn't determine the couplings: the orders' rms energy is under a tenth of a meV
range of the orders' energies, a spin, over k_B (K): 0.244

The lowest order after its own relaxation in r²SCAN+U+D4, polymorph S18
state         atoms  volume (Å³ an atom)  space group  E (eV)         gap (eV)  moments (μB)
lowest order  36     48.347               P1           -302359.84753  2.545     Ho +4.02,-4.01



Our DFT code, the run with spin–orbit coupling, polymorph S18. Fully relativistic potentials give this energy a zero of its own.
  R²SCAN+U gives a shell that isn't half full too little orbital moment, in an f shell by several times, so its orbital and total
  moments here are unreliable
Magnetization: |M| = 7.9001 μB,  M = (-7.9001, -0.0003, +0.0002) μB
E sigma→0 (E₀):  -301609.137887 eV
--- Hubbard shell moments (per corrected site; Tr N in electrons; μ in μ_B) ---
  shell 0 (Ho): Tr N=10.0052  μ_S=(-3.8870, -0.0002, +0.0001)  μ_L=(-1.0670, -0.0019, +0.0003)  μ=(-4.9540, -0.0021, +0.0003)
  shell 1 (Ho): Tr N=10.0057  μ_S=(-3.8870, -0.0001, +0.0002)  μ_L=(-1.0653, -0.0009, +0.0027)  μ=(-4.9523, -0.0010, +0.0030)

Our DFT code, high-frequency dielectric response in HSE06, polymorph S18
The run gave no tensor, so it sets no share of exact exchange, and the final method is HSE06+D4.

On the structure relaxed in HSE06+D4, polymorph S18 (36 atoms, P1, 45.841 Å³ an atom). The gaps are between the points of a coarse k-mesh, and so are upper limits
method and order          E (eV)         gap (eV)  net moment (μB)  moments (μB)
HSE06+D4, lowest order    -301999.54575  3.197     0.0              Ho +4.00,-4.00
HSE06+D4, parallel spins  -301999.54568  3.195     8.0              Ho +4.00,+4.00

The lowest order's own cell after that relaxation, and its moments over 0.3 μB, polymorph S18
a =  11.2052   0.3646  -0.0232  (Å; length 11.211)
b =  -2.6174  10.9504  -0.2474  (Å; length 11.262)
c =  -3.5537  -3.6124  13.4333  (Å; length 14.357)
element  fractional position   moment (μB)
Ho       0.0139 0.9944 0.4657  +4.00
Ho       0.4498 0.4948 0.9870  -4.00

Starting structure, polymorph S2, from a relaxation in r²SCAN+rVV10 that didn't meet its tolerances
atoms  volume (Å³ an atom)
36     46.288

Our DFT code, linear response in r²SCAN+U, polymorph S2, in a first state, with U in = Ho 4.0 eV, cell repeated 1×1×1
Crystal: 36 atoms, lattice volume = 1666.368 Å³
The response gave no U.

Mean energy of the shell's filled levels (eV), polymorph S2, and the U at which r²SCAN+U meets HSE06: U in + (HSE06 − at U in) / (at U in + 1 − at U in)
element  measured from                      HSE06   at U in  at U in + 1  U (eV)
Ho       the mean of the filled I p levels  -4.811  -4.779   -5.368       4.06

Our DFT code, linear response in r²SCAN+U, polymorph S2, in the lowest state of the search below, with U in = Ho 4.06 eV, cell repeated 1×1×1
Crystal: 36 atoms, lattice volume = 1666.368 Å³
Ho (atom 30 and its equivalents): n₀ = 10.0061, χ₀ = -0.0282 eV⁻¹, χ = -0.0276 eV⁻¹, U = 0.807 eV
Ho (atom 31 and its equivalents): n₀ = 10.0063, χ₀ = -0.0282 eV⁻¹, χ = -0.0276 eV⁻¹, U = 0.807 eV

Mean energy of the shell's filled levels (eV), polymorph S2, and the U at which r²SCAN+U meets HSE06: U in + (HSE06 − at U in) / (at U in + 1 − at U in)
element  measured from                      HSE06   at U in  at U in + 1  U (eV)
Ho       the mean of the filled I p levels  -4.811  -4.794   -5.386       4.09

U by element, polymorph S2. The U used comes from the state before the last search, as the mean over that element's sites, and the last column is how far it moves when recalculated in that search's lowest state
element  U used (eV)  from              change (eV)
Ho       4.06         matched to HSE06  0.03

Occupation-matrix control in r²SCAN+U, polymorph S2, Ho with 10 electrons: 63 of 63 starts converged (its two orbital bases give 63 distinct high-spin fillings), and the lowest 10 are listed.
  
start                                                                          above lowest (eV an ion)  gap (eV)  moments (μB)
↑ z3 xz2 yz2 z(x2-y2) xyz x(x2-3y2) y(3x2-y2), ↓ yz2 x(x2-3y2) y(3x2-y2)       0.0000                    2.54      Ho +4.01,+4.01
↑ z3 xz2 yz2 z(x2-y2) xyz x(x2-3y2) y(3x2-y2), ↓ xz2 z(x2-y2) y(3x2-y2)        0.0004                    2.54      Ho +4.01,+4.01
↑ z3 xz2 yz2 z(x2-y2) xyz x(x2-3y2) y(3x2-y2), ↓ z3 xz2 y(3x2-y2)              0.0004                    2.54      Ho +4.01,+4.01
↑ z3 xz2 yz2 z(x2-y2) xyz x(x2-3y2) y(3x2-y2), ↓ xz2 x(x2-3y2) y(3x2-y2)       0.0024                    2.52      Ho +4.02,+4.02
↑ z3 xz2 yz2 z(x2-y2) xyz x(x2-3y2) y(3x2-y2), ↓ yz2 z(x2-y2) x(x2-3y2)        0.0030                    2.52      Ho +4.02,+4.02
↑ z3 xz2 yz2 z(x2-y2) xyz x(x2-3y2) y(3x2-y2), ↓ z3 yz2 x(x2-3y2)              0.0030                    2.52      Ho +4.02,+4.02
↑ x3 y3 z3 x(y2-z2) y(z2-x2) z(x2-y2) xyz, ↓ x(y2-z2) y(z2-x2) z(x2-y2)        0.0251                    2.45      Ho +4.01,+4.01
↑ z3 xz2 yz2 z(x2-y2) xyz x(x2-3y2) y(3x2-y2), ↓ xz2 yz2 z(x2-y2)              0.0251                    2.45      Ho +4.01,+4.01
↑ z3 xz2 yz2 z(x2-y2) xyz x(x2-3y2) y(3x2-y2), ↓ z(x2-y2) x(x2-3y2) y(3x2-y2)  0.0251                    2.44      Ho +4.01,+4.01
↑ z3 xz2 yz2 z(x2-y2) xyz x(x2-3y2) y(3x2-y2), ↓ xz2 z(x2-y2) xyz              0.0764                    2.35      Ho +4.02,+4.02

The routes to the ground state at that U, polymorph S2. Each is named for its start, which the run is free to leave. The fillings tried have the nominal charge's count of electrons, or one within an electron of it. Where none of them beat the state that the search began with, an element's lowest filling is that state's
route                          E (eV)         gap (eV)  moments (μB)
lowest of all                  -302356.05727  2.536     Ho +4.01,+4.01
each element's lowest filling  -302356.05727  2.536     Ho +4.01,+4.01
Our code's search              -302356.05727  2.536     Ho +4.01,+4.01
U-ramping                      not converged            none

Unlike fillings after relaxation of the cell and atoms in r²SCAN+U+D4, polymorph S2. The spin orders are calculated on filling 1
state      atoms  volume (Å³ an atom)  space group  E (eV)        gap (eV)  moments (μB)
filling 1  36     47.384               Cc           -302359.7692  2.562     Ho +4.02,+4.02
filling 2  36     47.385               Cc           -302359.769   2.561     Ho +4.02,+4.01

The primitive cell to which the supercells and wavevectors below refer, and its spins, polymorph S2
a =  11.1614   0.0328  -0.0038  (Å; length 11.161)
b =   4.4519  10.2353  -0.0106  (Å; length 11.162)
c =   4.3105   2.8464  14.9472  (Å; length 15.815)
element  fractional position   moment (μB)
Ho       0.5218 0.5063 0.2566  +4.01
Ho       0.4674 0.5609 0.7566  +4.01

Collinear spin orders in r²SCAN+U, polymorph S2, with the occupation matrices held (which in tests changed such energies by up to about a third): the lowest 11 of 11, each against parallel spins in its own supercell (rows of the matrix on the primitive cell)
supercell    spins  above parallel (meV a primitive cell)  gap (eV)
110/020/001  uddu   -0.024                                 2.57
100/020/001  uddu   -0.023                                 2.57
100/010/001  ud     -0.022                                 2.57
101/011/002  uudd   -0.012                                 2.57
101/011/002  uuud   -0.012                                 2.56
100/011/002  uudd   -0.012                                 2.57
100/011/002  uddu   -0.012                                 2.57
100/011/002  uuud   -0.011                                 2.56
100/010/002  uuud   -0.011                                 2.56
110/020/001  uudd   -0.002                                 2.57
100/020/001  uudd   -0.001                                 2.57

The order that is called the lowest from here on, polymorph S2
ud in 100/010/001
It lies 0.002 meV a primitive cell above uddu in 110/020/001, and is taken because a near-tie goes to the earlier supercell in a fixed list, and to parallel spins.

Heisenberg fit, E = −Σ J s·s′ over pairs of unit spins within 12.7 Å, polymorph S2: 11 orders, rms energy 0.015 meV, rms miss of an order that is left out 0.000 meV
pair   distance (Å)  pairs a cell  J (meV)  error (meV)
Ho–Ho  7.93–7.94     2             -0.005   0.000
Ho–Ho  11.16–11.16   4             -0.000   0.000
Ho–Ho  11.46–11.46   2             0.000    0.000
Ho–Ho  12.15–12.15   2             0.000    0.000
Ho–Ho  12.21–12.21   2             0.000    0.000

Our DFT code, HSE06, polymorph S2, the lowest order, run in supercell 100/010/001
Crystal: 36 atoms, lattice volume = 1705.838 Å³
Magnetization: 0.0000 μB (308.0000 up, 308.0000 down)
Absolute magnetization: 8.1679 μB (∫|ρ↑−ρ↓|, with the PAW one-centre terms)
E sigma→0 (E₀):  -301989.847432 eV

Our DFT code, HSE06, polymorph S2, a rival (uu in 100/010/001), run in supercell 100/010/001
Crystal: 36 atoms, lattice volume = 1705.838 Å³
Magnetization: 8.0000 μB (312.0000 up, 304.0000 down)
Absolute magnetization: 8.1683 μB (∫|ρ↑−ρ↓|, with the PAW one-centre terms)
E sigma→0 (E₀):  -301989.847388 eV

That rival above the lowest order, polymorph S2. It is the closest among the orders that fit one supercell with the lowest, kept their moments before the hybrid and differ from it in the fitted pairs' alignments. The hybrid's difference is rounded to a hundredth of a meV
functional  meV a primitive cell
r²SCAN+U    0.022
HSE06       0.040
other orders that lie below that rival in r²SCAN+U and weren't run in HSE06: 10, the nearest within 0.000 meV of the lowest

No Monte Carlo for polymorph S2, as the fit doesn't determine the couplings: the orders' rms energy is under a tenth of a meV
range of the orders' energies, a spin, over k_B (K): 0.14

The lowest order after its own relaxation in r²SCAN+U+D4, polymorph S2
state         atoms  volume (Å³ an atom)  space group  E (eV)         gap (eV)  moments (μB)
lowest order  36     47.384               Cc           -302359.76927  2.565     Ho +4.02,-4.02



Our DFT code, the run with spin–orbit coupling, polymorph S2. Fully relativistic potentials give this energy a zero of its own.
  R²SCAN+U gives a shell that isn't half full too little orbital moment, in an f shell by several times, so its orbital and total
  moments here are unreliable
Magnetization: |M| = 7.9001 μB,  M = (-7.9001, +0.0000, +0.0005) μB
E sigma→0 (E₀):  -301608.997189 eV
--- Hubbard shell moments (per corrected site; Tr N in electrons; μ in μ_B) ---
  shell 0 (Ho): Tr N=10.0059  μ_S=(-3.8863, +0.0001, +0.0002)  μ_L=(-1.0676, +0.0014, +0.0028)  μ=(-4.9540, +0.0015, +0.0030)
  shell 1 (Ho): Tr N=10.0059  μ_S=(-3.8864, +0.0001, +0.0001)  μ_L=(-1.0644, +0.0007, +0.0006)  μ=(-4.9508, +0.0007, +0.0007)

Our DFT code, high-frequency dielectric response in HSE06, polymorph S2
The run gave no tensor, so it sets no share of exact exchange, and the final method is HSE06+D4.

On the structure relaxed in HSE06+D4, polymorph S2 (36 atoms, Cc, 44.875 Å³ an atom). The gaps are between the points of a coarse k-mesh, and so are upper limits
method and order          E (eV)         gap (eV)  net moment (μB)  moments (μB)
HSE06+D4, lowest order    -301999.75795  3.122     0.0              Ho +4.00,-4.00
HSE06+D4, parallel spins  -301999.75791  3.117     8.0              Ho +4.00,+4.00

The lowest order's own cell after that relaxation, and its moments over 0.3 μB, polymorph S2
a =  10.9099   0.0004   0.0096  (Å; length 10.910)
b =   4.3224  10.0174   0.0025  (Å; length 10.910)
c =   4.2232   2.7883  14.7857  (Å; length 15.628)
element  fractional position   moment (μB)
Ho       0.5178 0.5028 0.2597  +4.00
Ho       0.4638 0.5568 0.7597  -4.00

Starting structure, polymorph S6, from a relaxation in r²SCAN+rVV10 that didn't meet its tolerances
atoms  volume (Å³ an atom)
54     47.194

Our DFT code, linear response in r²SCAN+U, polymorph S6, in a first state, with U in = Ho 4.0 eV, cell repeated 1×1×1
Crystal: 54 atoms, lattice volume = 2548.463 Å³
The response gave no U.

Mean energy of the shell's filled levels (eV), polymorph S6, and the U at which r²SCAN+U meets HSE06: U in + (HSE06 − at U in) / (at U in + 1 − at U in)
element  measured from                      HSE06   at U in  at U in + 1  U (eV)
Ho       the mean of the filled I p levels  -4.843  -4.803   -5.394       4.07

Our DFT code, linear response in r²SCAN+U, polymorph S6, in the lowest state of the search below, with U in = Ho 4.07 eV, cell repeated 1×1×1
Crystal: 54 atoms, lattice volume = 2548.463 Å³
Ho (atom 45 and its equivalents): n₀ = 10.0082, χ₀ = -0.0288 eV⁻¹, χ = -0.0281 eV⁻¹, U = 0.869 eV
Ho (atom 46 and its equivalents): n₀ = 10.0077, χ₀ = -0.0288 eV⁻¹, χ = -0.0281 eV⁻¹, U = 0.844 eV
Ho (atom 47 and its equivalents): n₀ = 10.0068, χ₀ = -0.0282 eV⁻¹, χ = -0.0276 eV⁻¹, U = 0.819 eV

Mean energy of the shell's filled levels (eV), polymorph S6, and the U at which r²SCAN+U meets HSE06: U in + (HSE06 − at U in) / (at U in + 1 − at U in)
element  measured from                      HSE06   at U in  at U in + 1  U (eV)
Ho       the mean of the filled I p levels  -4.843  -4.821   -5.415       4.11

U by element, polymorph S6. The U used comes from the state before the last search, as the mean over that element's sites, and the last column is how far it moves when recalculated in that search's lowest state
element  U used (eV)  from              change (eV)
Ho       4.07         matched to HSE06  0.04

Occupation-matrix control in r²SCAN+U, polymorph S6, Ho with 10 electrons: 63 of 63 starts converged (its two orbital bases give 63 distinct high-spin fillings), and the lowest 10 are listed.
  
start                                                                          above lowest (eV an ion)  gap (eV)  moments (μB)
↑ z3 xz2 yz2 z(x2-y2) xyz x(x2-3y2) y(3x2-y2), ↓ xz2 x(x2-3y2) y(3x2-y2)       0.0000                    2.56      Ho |m| 4.01 to 4.01
↑ z3 xz2 yz2 z(x2-y2) xyz x(x2-3y2) y(3x2-y2), ↓ xz2 z(x2-y2) xyz              0.0003                    2.55      Ho |m| 4.01 to 4.01
↑ z3 xz2 yz2 z(x2-y2) xyz x(x2-3y2) y(3x2-y2), ↓ xz2 z(x2-y2) y(3x2-y2)        0.0007                    2.55      Ho |m| 4.01 to 4.01
↑ z3 xz2 yz2 z(x2-y2) xyz x(x2-3y2) y(3x2-y2), ↓ z3 xz2 y(3x2-y2)              0.0007                    2.55      Ho |m| 4.01 to 4.01
↑ z3 xz2 yz2 z(x2-y2) xyz x(x2-3y2) y(3x2-y2), ↓ yz2 x(x2-3y2) y(3x2-y2)       0.0010                    2.55      Ho |m| 4.01 to 4.01
↑ z3 xz2 yz2 z(x2-y2) xyz x(x2-3y2) y(3x2-y2), ↓ z3 xz2 yz2                    0.0013                    2.54      Ho |m| 4.01 to 4.01
↑ z3 xz2 yz2 z(x2-y2) xyz x(x2-3y2) y(3x2-y2), ↓ yz2 z(x2-y2) x(x2-3y2)        0.0015                    2.54      Ho |m| 4.01 to 4.01
↑ z3 xz2 yz2 z(x2-y2) xyz x(x2-3y2) y(3x2-y2), ↓ z3 yz2 x(x2-3y2)              0.0015                    2.54      Ho |m| 4.01 to 4.01
↑ z3 xz2 yz2 z(x2-y2) xyz x(x2-3y2) y(3x2-y2), ↓ z(x2-y2) x(x2-3y2) y(3x2-y2)  0.0227                    2.45      Ho |m| 4.01 to 4.01
↑ z3 xz2 yz2 z(x2-y2) xyz x(x2-3y2) y(3x2-y2), ↓ xz2 yz2 z(x2-y2)              0.0228                    2.45      Ho |m| 4.01 to 4.01

The routes to the ground state at that U, polymorph S6. Each is named for its start, which the run is free to leave. The fillings tried have the nominal charge's count of electrons, or one within an electron of it. Where none of them beat the state that the search began with, an element's lowest filling is that state's
route                          E (eV)         gap (eV)  moments (μB)
lowest of all                  -453533.89476  2.56      Ho +4.01,+4.01,+4.01
each element's lowest filling  -453533.89475  2.56      Ho +4.01,+4.01,+4.01
Our code's search              -453533.89469  2.56      Ho +4.01,+4.01,+4.01
U-ramping                      not converged            none

Unlike fillings after relaxation of the cell and atoms in r²SCAN+U+D4, polymorph S6. The spin orders are calculated on filling 1
state      atoms  volume (Å³ an atom)  space group  E (eV)         gap (eV)  moments (μB)
filling 1  54     48.176               P1           -453539.6675   2.53      Ho +4.02,+4.01,+4.02
filling 2  54     48.178               P1           -453539.59678  2.402     Ho +4.01,+4.01,+4.01

The same in HSE06+D4, polymorph S6
state      E (eV)         gap (eV)  moments (μB)
filling 1  -452999.03204  3.127     Ho +4.00,+4.00,+4.00
filling 2  -452999.02648  3.127     Ho +4.00,+4.00,+4.00

The primitive cell to which the supercells and wavevectors below refer, and its spins, polymorph S6
a =  11.4985  -0.0434   0.0600  (Å; length 11.499)
b =  -2.3490  11.1942   0.0075  (Å; length 11.438)
c =  -1.2237  -0.5528  20.2199  (Å; length 20.264)
element  fractional position   moment (μB)
Ho       0.8129 0.8434 0.3249  +4.01
Ho       0.1347 0.1877 0.6604  +4.01
Ho       0.5281 0.5305 0.9827  +4.02

Collinear spin orders in r²SCAN+U, polymorph S6, with the occupation matrices held (which in tests changed such energies by up to about a third): the lowest 14 of 27, each against parallel spins in its own supercell (rows of the matrix on the primitive cell)
supercell    spins   above parallel (meV a primitive cell)  gap (eV)
200/010/001  uudddu  -0.070                                 2.53
100/020/001  uudddu  -0.068                                 2.53
100/010/002  ududud  -0.068                                 2.53
101/011/002  ududud  -0.068                                 2.53
100/011/002  uuuddd  -0.052                                 2.53
101/010/002  uuuddd  -0.052                                 2.54
100/010/001  udd     -0.050                                 2.53
101/010/002  ududud  -0.046                                 2.54
101/010/002  uudddu  -0.045                                 2.54
100/011/002  ududud  -0.044                                 2.53
100/010/001  uud     -0.044                                 2.53
100/011/002  uudddu  -0.043                                 2.53
100/010/001  udu     -0.043                                 2.53
110/020/001  uudddu  -0.042                                 2.53

The order that is called the lowest from here on, polymorph S6
ududud in 100/010/002
It lies 0.002 meV a primitive cell above uudddu in 200/010/001, and is taken because a near-tie goes to the earlier supercell in a fixed list, and to parallel spins.

Heisenberg fit, E = −Σ J s·s′ over pairs of unit spins within 12.75 Å, polymorph S6: 27 orders, rms energy 0.042 meV, rms miss of an order that is left out 0.002 meV
pair   distance (Å)  pairs a cell  J (meV)  error (meV)
Ho–Ho  7.97–7.97     1             -0.013   0.000
Ho–Ho  8.11–8.11     1             -0.012   0.000
Ho–Ho  8.19–8.19     1             -0.009   0.000
Ho–Ho  11.06–11.06   1             -0.000   0.000
Ho–Ho  11.24–11.24   1             -0.000   0.000
Ho–Ho  11.42–11.42   1             -0.000   0.000
Ho–Ho  11.44–11.44   3             -0.000   0.000
Ho–Ho  11.49–11.50   5             -0.000   0.000
Ho–Ho  11.85–11.85   1             -0.000   0.000
Ho–Ho  12.09–12.10   2             -0.000   0.000
Ho–Ho  12.58–12.58   1             -0.000   0.000

Our DFT code, HSE06, polymorph S6, the lowest order, run in supercell 100/010/002
Crystal: 108 atoms, lattice volume = 5203.055 Å³
Magnetization: 0.0000 μB (924.0000 up, 924.0000 down)
Absolute magnetization: 24.4939 μB (∫|ρ↑−ρ↓|, with the PAW one-centre terms)
E sigma→0 (E₀):  -905969.321884 eV

Our DFT code, HSE06, polymorph S6, a rival (udd in 100/010/001), run in supercell 100/010/002
Crystal: 108 atoms, lattice volume = 5203.055 Å³
Magnetization: -8.0000 μB (920.0000 up, 928.0000 down)
Absolute magnetization: 24.4948 μB (∫|ρ↑−ρ↓|, with the PAW one-centre terms)
E sigma→0 (E₀):  -905969.321862 eV

That rival above the lowest order, polymorph S6. It is the closest among the orders that fit one supercell with the lowest, kept their moments before the hybrid and differ from it in the fitted pairs' alignments. The hybrid's difference is rounded to a hundredth of a meV
functional  meV a primitive cell
r²SCAN+U    0.018
HSE06       0.010
other orders that lie below that rival in r²SCAN+U and weren't run in HSE06: 5, the nearest within 0.000 meV of the lowest

No Monte Carlo for polymorph S6, as the fit doesn't determine the couplings: the orders' rms energy is under a tenth of a meV
range of the orders' energies, a spin, over k_B (K): 0.272

The lowest order after its own relaxation in r²SCAN+U+D4, polymorph S6. A supercell has its own k-mesh, so this energy doesn't compare with the primitive cell's
state         atoms  volume (Å³ an atom)  space group  E (eV)         gap (eV)  moments (μB)
lowest order  108    48.176               P1           -907079.33893  2.533     Ho +4.02,-4.01,+4.02,-4.02,+4.01,-4.02

Our DFT code, high-frequency dielectric tensor by linear response in HSE06, polymorph S6, and the hybrid's share of exact exchange
  3.368    0.078   -0.025
  0.078    3.454   -0.015
 -0.025   -0.015    3.604
3 / trace = 3 / 10.425 = 0.288
Our DFT code warned that the k-mesh looks too coarse for this response.

The calculations on polymorph S6 stopped here
The hybrid's relaxation didn't end.

Starting structure, polymorph S8, from a relaxation in r²SCAN+rVV10 that didn't meet its tolerances
atoms  volume (Å³ an atom)
36     47.358

Our DFT code, linear response in r²SCAN+U, polymorph S8, in a first state, with U in = Ho 4.0 eV, cell repeated 1×1×1
Crystal: 36 atoms, lattice volume = 1704.889 Å³
Ho (atom 30 and its equivalents): n₀ = 10.0075, χ₀ = -0.0290 eV⁻¹, χ = -0.0283 eV⁻¹, U = 0.855 eV
Ho (atom 31 and its equivalents): n₀ = 10.0055, χ₀ = -0.0279 eV⁻¹, χ = -0.0273 eV⁻¹, U = 0.773 eV

Mean energy of the shell's filled levels (eV), polymorph S8, and the U at which r²SCAN+U meets HSE06: U in + (HSE06 − at U in) / (at U in + 1 − at U in)
element  measured from                      HSE06   at U in  at U in + 1  U (eV)
Ho       the mean of the filled I p levels  -4.877  -4.822   -5.416       4.09

Our DFT code, linear response in r²SCAN+U, polymorph S8, in the lowest state of the search below, with U in = Ho 4.09 eV, cell repeated 1×1×1
Crystal: 36 atoms, lattice volume = 1704.889 Å³
Ho (atom 30 and its equivalents): n₀ = 10.0065, χ₀ = -0.0281 eV⁻¹, χ = -0.0275 eV⁻¹, U = 0.790 eV
Ho (atom 31 and its equivalents): n₀ = 10.0061, χ₀ = -0.0278 eV⁻¹, χ = -0.0272 eV⁻¹, U = 0.784 eV

Mean energy of the shell's filled levels (eV), polymorph S8, and the U at which r²SCAN+U meets HSE06: U in + (HSE06 − at U in) / (at U in + 1 − at U in)
element  measured from                      HSE06   at U in  at U in + 1  U (eV)
Ho       the mean of the filled I p levels  -4.877  -4.872   -5.465       4.1

U by element, polymorph S8. The U used comes from the state before the last search, as the mean over that element's sites, and the last column is how far it moves when recalculated in that search's lowest state
element  U used (eV)  from              change (eV)
Ho       4.09         matched to HSE06  0.01

Occupation-matrix control in r²SCAN+U, polymorph S8, Ho with 10 electrons: 63 of 63 starts converged (its two orbital bases give 63 distinct high-spin fillings), and the lowest 10 are listed.
  
start                                                                     above lowest (eV an ion)  gap (eV)  moments (μB)
↑ z3 xz2 yz2 z(x2-y2) xyz x(x2-3y2) y(3x2-y2), ↓ xz2 x(x2-3y2) y(3x2-y2)  0.0000                    2.45      Ho +4.01,+4.01
↑ z3 xz2 yz2 z(x2-y2) xyz x(x2-3y2) y(3x2-y2), ↓ xz2 z(x2-y2) xyz         0.0009                    2.43      Ho +4.02,+4.01
↑ z3 xz2 yz2 z(x2-y2) xyz x(x2-3y2) y(3x2-y2), ↓ yz2 x(x2-3y2) y(3x2-y2)  0.0009                    2.43      Ho +4.02,+4.01
↑ z3 xz2 yz2 z(x2-y2) xyz x(x2-3y2) y(3x2-y2), ↓ yz2 z(x2-y2) xyz         0.0011                    2.45      Ho +4.01,+4.02
↑ z3 xz2 yz2 z(x2-y2) xyz x(x2-3y2) y(3x2-y2), ↓ z3 xz2 y(3x2-y2)         0.0015                    2.42      Ho +4.02,+4.01
↑ z3 xz2 yz2 z(x2-y2) xyz x(x2-3y2) y(3x2-y2), ↓ xz2 z(x2-y2) y(3x2-y2)   0.0016                    2.42      Ho +4.02,+4.02
↑ z3 xz2 yz2 z(x2-y2) xyz x(x2-3y2) y(3x2-y2), ↓ yz2 z(x2-y2) x(x2-3y2)   0.0018                    2.45      Ho +4.02,+4.02
↑ z3 xz2 yz2 z(x2-y2) xyz x(x2-3y2) y(3x2-y2), ↓ z3 yz2 x(x2-3y2)         0.0018                    2.45      Ho +4.01,+4.02
↑ z3 xz2 yz2 z(x2-y2) xyz x(x2-3y2) y(3x2-y2), ↓ z3 xz2 z(x2-y2)          0.0226                    2.32      Ho +4.01,+4.01
↑ x3 y3 z3 x(y2-z2) y(z2-x2) z(x2-y2) xyz, ↓ x(y2-z2) y(z2-x2) z(x2-y2)   0.0246                    2.32      Ho +4.01,+4.01

The routes to the ground state at that U, polymorph S8. Each is named for its start, which the run is free to leave. The fillings tried have the nominal charge's count of electrons, or one within an electron of it. Where none of them beat the state that the search began with, an element's lowest filling is that state's
route                          E (eV)         gap (eV)  moments (μB)
lowest of all                  -302355.94046  2.448     Ho +4.01,+4.01
each element's lowest filling  -302355.94046  2.447     Ho +4.01,+4.01
Our code's search              -302355.93874  2.428     Ho +4.02,+4.01
U-ramping                      not converged            none

Unlike fillings after relaxation of the cell and atoms in r²SCAN+U+D4, polymorph S8. The spin orders are calculated on filling 1
state      atoms  volume (Å³ an atom)  space group  E (eV)         gap (eV)  moments (μB)
filling 1  36     48.8                 P1           -302359.60293  2.402     Ho +4.02,+4.01
filling 2  36     48.814               P1           -302359.55247  2.274     Ho +4.01,+4.01

The same in HSE06+D4, polymorph S8
state      E (eV)         gap (eV)  moments (μB)
filling 1  -301999.07095  2.99      Ho +4.00,+4.00
filling 2  -301999.07     2.986     Ho +4.00,+4.00

The primitive cell to which the supercells and wavevectors below refer, and its spins, polymorph S8
a =  11.3444  -0.1208   0.0093  (Å; length 11.345)
b =  -2.5529  11.4376   0.0439  (Å; length 11.719)
c =  -3.4499  -3.7157  13.5539  (Å; length 14.471)
element  fractional position   moment (μB)
Ho       0.0125 0.9707 0.4606  +4.01
Ho       0.5071 0.4466 0.9801  +4.01

Collinear spin orders in r²SCAN+U, polymorph S8, with the occupation matrices held (which in tests changed such energies by up to about a third): the lowest 14 of 19, each against parallel spins in its own supercell (rows of the matrix on the primitive cell)
supercell    spins  above parallel (meV a primitive cell)  gap (eV)
100/010/001  ud     -0.039                                 2.40
101/010/002  uddu   -0.039                                 2.40
100/011/002  uudd   -0.038                                 2.40
110/020/001  uudd   -0.038                                 2.41
200/010/001  uudd   -0.023                                 2.40
100/020/001  uddu   -0.023                                 2.40
101/011/002  uddu   -0.022                                 2.40
100/010/002  uudd   -0.021                                 2.40
101/010/002  uuud   -0.020                                 2.40
101/011/002  uuud   -0.020                                 2.40
100/011/002  uuud   -0.020                                 2.40
100/020/001  uudd   -0.019                                 2.40
100/010/002  uuud   -0.019                                 2.40
200/010/001  uddu   -0.019                                 2.40

The order that is called the lowest from here on, polymorph S8
ud in 100/010/001

Heisenberg fit, E = −Σ J s·s′ over pairs of unit spins within 13.14 Å, polymorph S8: 19 orders, rms energy 0.024 meV, rms miss of an order that is left out 0.002 meV
pair   distance (Å)  pairs a cell  J (meV)  error (meV)
Ho–Ho  8.21–8.21     1             -0.011   0.000
Ho–Ho  8.28–8.28     1             -0.009   0.000
Ho–Ho  11.11–11.11   1             -0.000   0.000
Ho–Ho  11.34–11.35   2             -0.000   0.000
Ho–Ho  11.41–11.41   1             -0.000   0.000
Ho–Ho  11.62–11.62   1             -0.000   0.000
Ho–Ho  11.72–11.72   2             -0.000   0.000
Ho–Ho  11.79–11.79   1             -0.000   0.000
Ho–Ho  11.82–11.82   1             -0.000   0.000
Ho–Ho  12.22–12.22   1             -0.000   0.000

Our DFT code, HSE06, polymorph S8, the lowest order, run in supercell 100/011/002
Crystal: 72 atoms, lattice volume = 3513.574 Å³
Magnetization: 0.0000 μB (616.0000 up, 616.0000 down)
Absolute magnetization: 16.3369 μB (∫|ρ↑−ρ↓|, with the PAW one-centre terms)
E sigma→0 (E₀):  -603979.580870 eV

Our DFT code, HSE06, polymorph S8, a rival (uudd in 100/011/002), run in supercell 100/011/002
Crystal: 72 atoms, lattice volume = 3513.574 Å³
Magnetization: 0.0000 μB (616.0000 up, 616.0000 down)
Absolute magnetization: 16.3372 μB (∫|ρ↑−ρ↓|, with the PAW one-centre terms)
E sigma→0 (E₀):  -603979.580875 eV

That rival above the lowest order, polymorph S8. It is the closest among the orders that fit one supercell with the lowest, kept their moments before the hybrid and differ from it in the fitted pairs' alignments. The hybrid's difference is rounded to a hundredth of a meV
functional  meV a primitive cell
r²SCAN+U    0.001
HSE06       -0.000
other orders that lie below that rival in r²SCAN+U and weren't run in HSE06: 1, the nearest within 0.000 meV of the lowest

No Monte Carlo for polymorph S8, as the fit doesn't determine the couplings: the orders' rms energy is under a tenth of a meV
range of the orders' energies, a spin, over k_B (K): 0.226

The lowest order after its own relaxation in r²SCAN+U+D4, polymorph S8
state         atoms  volume (Å³ an atom)  space group  E (eV)         gap (eV)  moments (μB)
lowest order  36     48.8                 P1           -302359.60297  2.404     Ho +4.02,-4.01



Our DFT code, the run with spin–orbit coupling, polymorph S8. Fully relativistic potentials give this energy a zero of its own.
  R²SCAN+U gives a shell that isn't half full too little orbital moment, in an f shell by several times, so its orbital and total
  moments here are unreliable
Magnetization: |M| = 0.0001 μB,  M = (+0.0000, -0.0001, +0.0000) μB
E sigma→0 (E₀):  -301608.935470 eV
--- Hubbard shell moments (per corrected site; Tr N in electrons; μ in μ_B) ---
  shell 0 (Ho): Tr N=10.0057  μ_S=(+3.8867, +0.0001, -0.0002)  μ_L=(+1.0653, +0.0022, -0.0016)  μ=(+4.9520, +0.0024, -0.0017)
  shell 1 (Ho): Tr N=10.0057  μ_S=(-3.8867, -0.0001, +0.0000)  μ_L=(-1.0652, -0.0019, -0.0003)  μ=(-4.9519, -0.0020, -0.0003)

Our DFT code, high-frequency dielectric tensor by linear response in HSE06, polymorph S8, and the hybrid's share of exact exchange
  3.474    0.084   -0.011
  0.084    3.394   -0.029
 -0.011   -0.029    3.465
3 / trace = 3 / 10.333 = 0.29
Our DFT code warned that the k-mesh looks too coarse for this response.

On the structure relaxed in r2SCAN+EpsX+D4, polymorph S8 (36 atoms, P1, 48.157 Å³ an atom). The gaps are between the points of a coarse k-mesh, and so are upper limits
method and order                E (eV)         gap (eV)  net moment (μB)  moments (μB)
r2SCAN+EpsX+D4, lowest order    -302344.37774  4.338     0.0              Ho +4.02,-4.02
r2SCAN+EpsX+D4, parallel spins  -302344.37768  4.333     8.0              Ho +4.02,+4.02
HSE06+D4, lowest order          -301999.16094  3.119     0.0              Ho +4.00,-4.00

The lowest order's own cell after that relaxation, and its moments over 0.3 μB, polymorph S8
a =  11.1990  -0.1380   0.0038  (Å; length 11.200)
b =  -2.5367  11.5241   0.0621  (Å; length 11.800)
c =  -3.4065  -3.7170  13.4479  (Å; length 14.362)
element  fractional position   moment (μB)
Ho       0.0131 0.9703 0.4609  +4.02
Ho       0.5066 0.4453 0.9809  -4.02
